# Charges and bonding: AlCrGaAgBr8O, polymorph S87

The nominal charges in AlCrGaAgBr8O are Al +3, Cr +3, Ga +3, Ag +1, Br -1 and O -2.

Charges and bonding of AlCrGaAgBr8O in polymorph S87
Structure: S87 (P1), 26 atoms
Spins: parallel, the lowest order found in this cell; U − J: Cr 2.3 eV, as calculated in VASP for this composition, chosen within the range tried to match HSE06's moment
Method: Bader basins of the density in r²SCAN+U with rVV10, by critic2

Bader charges (e) and basin volumes (Å³), as each element's mean (± is the change with lighter settings and to HSE06, and at least 0.01)
Al: +2.36 ± 0.02, nominal charge +3, volume 5.0
Cr: +1.61 ± 0.03, nominal charge +3, volume 9.6
Ga: +1.53 ± 0.03, nominal charge +3, volume 12.0
Ag: +0.51 ± 0.01, nominal charge +1, volume 23.2
Br: -0.57 ± 0.01, nominal charge -1, volume 40.6, sites from -0.76 to -0.45
O: -1.42 ± 0.01, nominal charge -2, volume 15.0, sites from -1.57 to -1.27
Nominal charges are assumed with the formula, for every polymorph alike, and need not be this structure's oxidation states

Hirshfeld charges (e), as each element's mean
Al +0.29, Cr +0.46, Ga +0.34, Ag +0.20, Br -0.12, O -0.36

Least density on the line between neighbours (e/Å³), as a mean, with their mean distance and the ELF there
Ga–O: 0.81 at 1.85 Å, ELF 0.24
Al–O: 0.68 at 1.75 Å, ELF 0.75
Cr–O: 0.62 at 1.97 Å, ELF 0.16
Ga–Br: 0.55 at 2.34 Å, ELF 0.40
Al–Br: 0.41 at 2.31 Å, ELF 0.82
Cr–Br: 0.37 at 2.52 Å, ELF 0.22
Ag–Br: 0.29 at 2.74 Å, ELF 0.16
Only the outer shell of Al counts in this ELF, which raises it beside that element even where a bond is ionic. A high value there doesn't show covalent bonding.

Range of the smooth density's electrostatic energy at the nuclei, among each element's sites (eV; not core levels: no exchange, correlation or one-centre terms)
Al 0.23, Cr 0.08, Ga 0.20, Ag 0.03, Br 1.06, O 0.09

Moments of 0.1 μB or more, in spheres (radii Cr 0.88 Å; the spin outside is missed, so projected moments can be larger)
Cr +2.51, +2.50

Wall time and hardware
r²SCAN+rVV10+U, self-consistent (for the charges; the 2 passes that it took to settle the electrons), in VASP at 600 eV, 26 atoms of S87 (P1), 10 k-points, 150 bands: 1480 s on 60 CPU cores (Intel(R) Xeon(R) Processor)
r²SCAN+rVV10+U, ELF of converged orbitals (for the charges), in VASP at 600 eV, 26 atoms of S87 (P1), 10 k-points, 150 bands: 17 s on 60 CPU cores (Intel(R) Xeon(R) Processor)
r²SCAN+U, self-consistent (for the charges' error bars; the 2 passes that it took to settle the electrons), in VASP at 500 eV, 26 atoms of S87 (P1), 4 k-points, 138 bands: 318 s on 16 CPU cores (AMD EPYC)
HSE06, self-consistent from converged r²SCAN+U orbitals (for the charges' error bars), in VASP at 500 eV, 26 atoms of S87 (P1), 4 k-points, 124 bands: 698 s on 16 CPU cores (AMD EPYC)
Bader basins in critic2, 26 atoms of S87 (P1), grid 144×144×240: 13.9 s with 16 CPU threads (Intel(R) Xeon(R) Processor)
Hirshfeld charges in critic2, 26 atoms of S87 (P1), grid 144×144×240: 20.4 s with 16 CPU threads (Intel(R) Xeon(R) Processor)
